# Tests for magnetic moments: Na5SbO

The nominal charges in Na5SbO are Na +1, Sb -3 and O -2.

Our DFT code, spin-polarised r²SCAN, polymorph S12, seeded moments: parallel (some lines and columns)
Crystal: 28 atoms, lattice volume = 595.356 Å³
Starting moments: Σ|m| = 28 μB on 28 of 28 sites
SCF iter   1: F=-58023.701624 eV  dr2=4.59e1  M=0.599 μB ∫|m|=3.468 μB
SCF iter   2: F=-58055.233078 eV  dr2=5.58e0  M=0.000 μB ∫|m|=2.156 μB
SCF iter  10: F=-58057.512684 eV  dr2=4.34e-5  M=0.000 μB ∫|m|=0.141 μB
SCF iter  18: F=-58057.514300 eV  dr2=1.04e-10  M=0.000 μB ∫|m|=0.000 μB
SCF converged after 18 iterations
Magnetization: 0.0000 μB (132.0000 up, 132.0000 down)
Absolute magnetization: 0.0001 μB (∫|ρ↑−ρ↓|, with the PAW one-centre terms)
E sigma→0 (E₀):  -58057.514300 eV

Our DFT code, spin-polarised r²SCAN, polymorph S12, seeded moments: opposed 1 (some lines and columns)
Crystal: 28 atoms, lattice volume = 595.356 Å³
Starting moments: Σ|m| = 28 μB on 28 of 28 sites
SCF iter   1: F=-58022.875429 eV  dr2=4.66e1  M=0.500 μB ∫|m|=3.981 μB
SCF iter   2: F=-58055.681884 eV  dr2=4.71e0  M=0.000 μB ∫|m|=2.534 μB
SCF iter  10: F=-58057.513082 eV  dr2=4.62e-5  M=0.000 μB ∫|m|=0.125 μB
SCF iter  19: F=-58057.514300 eV  dr2=1.04e-11  M=0.000 μB ∫|m|=0.000 μB
SCF converged after 19 iterations
Magnetization: 0.0000 μB (132.0000 up, 132.0000 down)
Absolute magnetization: 0.0001 μB (∫|ρ↑−ρ↓|, with the PAW one-centre terms)
E sigma→0 (E₀):  -58057.514300 eV

Our DFT code, spin-polarised r²SCAN, polymorph S12, seeded moments: opposed 2 (some lines and columns)
Crystal: 28 atoms, lattice volume = 595.356 Å³
Starting moments: Σ|m| = 28 μB on 28 of 28 sites
SCF iter   1: F=-58022.515094 eV  dr2=4.69e1  M=-0.498 μB ∫|m|=3.749 μB
SCF iter   2: F=-58055.321206 eV  dr2=5.30e0  M=0.000 μB ∫|m|=2.461 μB
SCF iter  10: F=-58057.512221 eV  dr2=6.47e-5  M=0.000 μB ∫|m|=0.169 μB
SCF iter  19: F=-58057.514300 eV  dr2=2.88e-11  M=0.000 μB ∫|m|=0.000 μB
SCF converged after 19 iterations
Magnetization: 0.0000 μB (132.0000 up, 132.0000 down)
Absolute magnetization: 0.0001 μB (∫|ρ↑−ρ↓|, with the PAW one-centre terms)
E sigma→0 (E₀):  -58057.514300 eV

Our DFT code, spin-polarised r²SCAN, polymorph S2, seeded moments: parallel (some lines and columns)
Crystal: 14 atoms, lattice volume = 297.969 Å³
Starting moments: Σ|m| = 14 μB on 14 of 14 sites
SCF iter   1: F=-29010.204669 eV  dr2=2.46e1  M=0.637 μB ∫|m|=1.721 μB
SCF iter   2: F=-29027.802823 eV  dr2=2.62e0  M=0.000 μB ∫|m|=1.075 μB
SCF iter   9: F=-29028.805208 eV  dr2=2.50e-5  M=0.000 μB ∫|m|=0.094 μB
SCF iter  17: F=-29028.806614 eV  dr2=1.58e-10  M=0.000 μB ∫|m|=0.000 μB
SCF converged after 17 iterations
Magnetization: 0.0000 μB (66.0000 up, 66.0000 down)
Absolute magnetization: 0.0001 μB (∫|ρ↑−ρ↓|, with the PAW one-centre terms)
E sigma→0 (E₀):  -29028.806614 eV

Our DFT code, spin-polarised r²SCAN, polymorph S2, seeded moments: opposed 1 (some lines and columns)
Crystal: 14 atoms, lattice volume = 297.969 Å³
Starting moments: Σ|m| = 14 μB on 14 of 14 sites
SCF iter   1: F=-29012.101793 eV  dr2=2.26e1  M=0.251 μB ∫|m|=2.017 μB
SCF iter   2: F=-29027.626139 eV  dr2=2.72e0  M=0.000 μB ∫|m|=1.338 μB
SCF iter  10: F=-29028.806020 eV  dr2=1.05e-4  M=0.000 μB ∫|m|=0.057 μB
SCF iter  18: F=-29028.806614 eV  dr2=1.37e-11  M=0.000 μB ∫|m|=0.000 μB
SCF converged after 18 iterations
Magnetization: 0.0000 μB (66.0000 up, 66.0000 down)
Absolute magnetization: 0.0000 μB (∫|ρ↑−ρ↓|, with the PAW one-centre terms)
E sigma→0 (E₀):  -29028.806614 eV

Our DFT code, spin-polarised r²SCAN, polymorph S2, seeded moments: opposed 2 (some lines and columns)
Crystal: 14 atoms, lattice volume = 297.969 Å³
Starting moments: Σ|m| = 14 μB on 14 of 14 sites
SCF iter   1: F=-29012.026271 eV  dr2=2.26e1  M=0.078 μB ∫|m|=1.906 μB
SCF iter   2: F=-29027.573631 eV  dr2=2.80e0  M=0.000 μB ∫|m|=1.293 μB
SCF iter  10: F=-29028.805601 eV  dr2=4.12e-5  M=0.000 μB ∫|m|=0.083 μB
SCF iter  18: F=-29028.806614 eV  dr2=2.38e-11  M=0.000 μB ∫|m|=0.000 μB
SCF converged after 18 iterations
Magnetization: 0.0000 μB (66.0000 up, 66.0000 down)
Absolute magnetization: 0.0001 μB (∫|ρ↑−ρ↓|, with the PAW one-centre terms)
E sigma→0 (E₀):  -29028.806614 eV

Our DFT code, spin-polarised r²SCAN, polymorph S3, seeded moments: parallel (some lines and columns)
Crystal: 28 atoms, lattice volume = 595.137 Å³
Starting moments: Σ|m| = 28 μB on 28 of 28 sites
SCF iter   1: F=-58023.811909 eV  dr2=4.58e1  M=0.609 μB ∫|m|=3.469 μB
SCF iter   2: F=-58055.511118 eV  dr2=5.25e0  M=0.000 μB ∫|m|=2.132 μB
SCF iter  10: F=-58057.556474 eV  dr2=4.75e-5  M=0.000 μB ∫|m|=0.131 μB
SCF iter  18: F=-58057.557885 eV  dr2=6.64e-11  M=0.000 μB ∫|m|=0.000 μB
SCF converged after 18 iterations
Magnetization: 0.0000 μB (132.0000 up, 132.0000 down)
Absolute magnetization: 0.0000 μB (∫|ρ↑−ρ↓|, with the PAW one-centre terms)
E sigma→0 (E₀):  -58057.557885 eV

Our DFT code, spin-polarised r²SCAN, polymorph S3, seeded moments: opposed 1 (some lines and columns)
Crystal: 28 atoms, lattice volume = 595.137 Å³
Starting moments: Σ|m| = 28 μB on 28 of 28 sites
SCF iter   1: F=-58023.256829 eV  dr2=4.62e1  M=0.471 μB ∫|m|=3.988 μB
SCF iter   2: F=-58055.670362 eV  dr2=4.74e0  M=0.000 μB ∫|m|=2.570 μB
SCF iter  10: F=-58057.556444 eV  dr2=5.17e-5  M=0.000 μB ∫|m|=0.138 μB
SCF iter  19: F=-58057.557885 eV  dr2=1.35e-11  M=0.000 μB ∫|m|=0.000 μB
SCF converged after 19 iterations
Magnetization: 0.0000 μB (132.0000 up, 132.0000 down)
Absolute magnetization: 0.0001 μB (∫|ρ↑−ρ↓|, with the PAW one-centre terms)
E sigma→0 (E₀):  -58057.557885 eV

Our DFT code, spin-polarised r²SCAN, polymorph S3, seeded moments: opposed 2 (some lines and columns)
Crystal: 28 atoms, lattice volume = 595.137 Å³
Starting moments: Σ|m| = 28 μB on 28 of 28 sites
SCF iter   1: F=-58023.234775 eV  dr2=4.63e1  M=0.500 μB ∫|m|=3.759 μB
SCF iter   2: F=-58055.712751 eV  dr2=4.75e0  M=0.000 μB ∫|m|=2.367 μB
SCF iter  10: F=-58057.556492 eV  dr2=5.10e-5  M=0.000 μB ∫|m|=0.135 μB
SCF iter  19: F=-58057.557885 eV  dr2=1.62e-11  M=0.000 μB ∫|m|=0.000 μB
SCF converged after 19 iterations
Magnetization: 0.0000 μB (132.0000 up, 132.0000 down)
Absolute magnetization: 0.0001 μB (∫|ρ↑−ρ↓|, with the PAW one-centre terms)
E sigma→0 (E₀):  -58057.557885 eV

Our DFT code, spin-polarised r²SCAN, polymorph S4, seeded moments: parallel (some lines and columns)
Crystal: 28 atoms, lattice volume = 595.540 Å³
Starting moments: Σ|m| = 28 μB on 28 of 28 sites
SCF iter   1: F=-58021.092284 eV  dr2=4.85e1  M=1.002 μB ∫|m|=3.445 μB
SCF iter   2: F=-58055.865190 eV  dr2=4.70e0  M=0.000 μB ∫|m|=2.062 μB
SCF iter   9: F=-58057.518426 eV  dr2=8.47e-4  M=0.000 μB ∫|m|=0.155 μB
SCF iter  17: F=-58057.520491 eV  dr2=3.09e-10  M=0.000 μB ∫|m|=0.000 μB
SCF converged after 17 iterations
Magnetization: 0.0000 μB (132.0000 up, 132.0000 down)
Absolute magnetization: 0.0000 μB (∫|ρ↑−ρ↓|, with the PAW one-centre terms)
E sigma→0 (E₀):  -58057.520491 eV

Our DFT code, spin-polarised r²SCAN, polymorph S4, seeded moments: opposed 1 (some lines and columns)
Crystal: 28 atoms, lattice volume = 595.540 Å³
Starting moments: Σ|m| = 28 μB on 28 of 28 sites
SCF iter   1: F=-58022.850671 eV  dr2=4.67e1  M=-0.500 μB ∫|m|=3.923 μB
SCF iter   2: F=-58055.531902 eV  dr2=4.94e0  M=0.000 μB ∫|m|=2.572 μB
SCF iter  10: F=-58057.519013 eV  dr2=1.10e-4  M=0.000 μB ∫|m|=0.136 μB
SCF iter  19: F=-58057.520491 eV  dr2=1.25e-11  M=0.000 μB ∫|m|=0.000 μB
SCF converged after 19 iterations
Magnetization: 0.0000 μB (132.0000 up, 132.0000 down)
Absolute magnetization: 0.0001 μB (∫|ρ↑−ρ↓|, with the PAW one-centre terms)
E sigma→0 (E₀):  -58057.520491 eV

Our DFT code, spin-polarised r²SCAN, polymorph S4, seeded moments: opposed 2 (some lines and columns)
Crystal: 28 atoms, lattice volume = 595.540 Å³
Starting moments: Σ|m| = 28 μB on 28 of 28 sites
SCF iter   1: F=-58022.926653 eV  dr2=4.66e1  M=0.175 μB ∫|m|=3.804 μB
SCF iter   2: F=-58055.231187 eV  dr2=5.39e0  M=0.000 μB ∫|m|=2.502 μB
SCF iter  10: F=-58057.518513 eV  dr2=6.30e-5  M=0.000 μB ∫|m|=0.164 μB
SCF iter  19: F=-58057.520491 eV  dr2=1.50e-11  M=0.000 μB ∫|m|=0.000 μB
SCF converged after 19 iterations
Magnetization: 0.0000 μB (132.0000 up, 132.0000 down)
Absolute magnetization: 0.0001 μB (∫|ρ↑−ρ↓|, with the PAW one-centre terms)
E sigma→0 (E₀):  -58057.520491 eV

Our DFT code, spin-polarised r²SCAN, polymorph S5, seeded moments: parallel (some lines and columns)
Crystal: 28 atoms, lattice volume = 600.493 Å³
Starting moments: Σ|m| = 28 μB on 28 of 28 sites
SCF iter   1: F=-58023.175801 eV  dr2=4.65e1  M=0.857 μB ∫|m|=3.403 μB
SCF iter   2: F=-58056.041249 eV  dr2=4.60e0  M=0.000 μB ∫|m|=2.057 μB
SCF iter   9: F=-58057.642592 eV  dr2=6.37e-4  M=0.000 μB ∫|m|=0.162 μB
SCF iter  17: F=-58057.644766 eV  dr2=1.36e-10  M=0.000 μB ∫|m|=0.000 μB
SCF converged after 17 iterations
Magnetization: 0.0000 μB (132.0000 up, 132.0000 down)
Absolute magnetization: 0.0000 μB (∫|ρ↑−ρ↓|, with the PAW one-centre terms)
E sigma→0 (E₀):  -58057.644766 eV

Our DFT code, spin-polarised r²SCAN, polymorph S5, seeded moments: opposed 1 (some lines and columns)
Crystal: 28 atoms, lattice volume = 600.493 Å³
Starting moments: Σ|m| = 28 μB on 28 of 28 sites
SCF iter   1: F=-58023.799347 eV  dr2=4.57e1  M=0.024 μB ∫|m|=3.886 μB
SCF iter   2: F=-58055.302375 eV  dr2=5.42e0  M=0.000 μB ∫|m|=2.617 μB
SCF iter  10: F=-58057.643429 eV  dr2=1.85e-4  M=0.000 μB ∫|m|=0.127 μB
SCF iter  18: F=-58057.644766 eV  dr2=3.04e-11  M=0.000 μB ∫|m|=0.000 μB
SCF converged after 18 iterations
Magnetization: 0.0000 μB (132.0000 up, 132.0000 down)
Absolute magnetization: 0.0001 μB (∫|ρ↑−ρ↓|, with the PAW one-centre terms)
E sigma→0 (E₀):  -58057.644766 eV

Our DFT code, spin-polarised r²SCAN, polymorph S5, seeded moments: opposed 2 (some lines and columns)
Crystal: 28 atoms, lattice volume = 600.493 Å³
Starting moments: Σ|m| = 28 μB on 28 of 28 sites
SCF iter   1: F=-58023.688487 eV  dr2=4.59e1  M=-0.500 μB ∫|m|=3.743 μB
SCF iter   2: F=-58055.670911 eV  dr2=4.94e0  M=0.000 μB ∫|m|=2.447 μB
SCF iter  10: F=-58057.643584 eV  dr2=1.27e-4  M=0.000 μB ∫|m|=0.116 μB
SCF iter  19: F=-58057.644766 eV  dr2=1.62e-11  M=0.000 μB ∫|m|=0.000 μB
SCF converged after 19 iterations
Magnetization: 0.0000 μB (132.0000 up, 132.0000 down)
Absolute magnetization: 0.0001 μB (∫|ρ↑−ρ↓|, with the PAW one-centre terms)
E sigma→0 (E₀):  -58057.644766 eV

Our DFT code, spin-polarised r²SCAN, polymorph S6, seeded moments: parallel (some lines and columns)
Crystal: 14 atoms, lattice volume = 296.650 Å³
Starting moments: Σ|m| = 14 μB on 14 of 14 sites
SCF iter   1: F=-29011.980896 eV  dr2=2.27e1  M=0.353 μB ∫|m|=1.690 μB
SCF iter   2: F=-29027.460561 eV  dr2=2.99e0  M=0.000 μB ∫|m|=1.092 μB
SCF iter   9: F=-29028.756229 eV  dr2=7.42e-5  M=0.000 μB ∫|m|=0.096 μB
SCF iter  17: F=-29028.757680 eV  dr2=3.58e-10  M=0.000 μB ∫|m|=0.000 μB
SCF converged after 17 iterations
Magnetization: 0.0000 μB (66.0000 up, 66.0000 down)
Absolute magnetization: 0.0001 μB (∫|ρ↑−ρ↓|, with the PAW one-centre terms)
E sigma→0 (E₀):  -29028.757680 eV

Our DFT code, spin-polarised r²SCAN, polymorph S6, seeded moments: opposed 1 (some lines and columns)
Crystal: 14 atoms, lattice volume = 296.650 Å³
Starting moments: Σ|m| = 14 μB on 14 of 14 sites
SCF iter   1: F=-29012.226272 eV  dr2=2.24e1  M=-0.250 μB ∫|m|=2.009 μB
SCF iter   2: F=-29027.429815 eV  dr2=2.90e0  M=0.000 μB ∫|m|=1.357 μB
SCF iter  10: F=-29028.756764 eV  dr2=6.01e-5  M=0.000 μB ∫|m|=0.077 μB
SCF iter  18: F=-29028.757680 eV  dr2=1.75e-11  M=0.000 μB ∫|m|=0.000 μB
SCF converged after 18 iterations
Magnetization: 0.0000 μB (66.0000 up, 66.0000 down)
Absolute magnetization: 0.0000 μB (∫|ρ↑−ρ↓|, with the PAW one-centre terms)
E sigma→0 (E₀):  -29028.757680 eV

Our DFT code, spin-polarised r²SCAN, polymorph S6, seeded moments: opposed 2 (some lines and columns)
Crystal: 14 atoms, lattice volume = 296.650 Å³
Starting moments: Σ|m| = 14 μB on 14 of 14 sites
SCF iter   1: F=-29011.971723 eV  dr2=2.27e1  M=0.250 μB ∫|m|=1.912 μB
SCF iter   2: F=-29027.468253 eV  dr2=2.87e0  M=0.000 μB ∫|m|=1.245 μB
SCF iter  10: F=-29028.756901 eV  dr2=6.49e-5  M=0.000 μB ∫|m|=0.069 μB
SCF iter  18: F=-29028.757680 eV  dr2=3.21e-11  M=0.000 μB ∫|m|=0.000 μB
SCF converged after 18 iterations
Magnetization: 0.0000 μB (66.0000 up, 66.0000 down)
Absolute magnetization: 0.0000 μB (∫|ρ↑−ρ↓|, with the PAW one-centre terms)
E sigma→0 (E₀):  -29028.757680 eV

Our DFT code, spin-polarised r²SCAN, polymorph S7, seeded moments: parallel (some lines and columns)
Crystal: 28 atoms, lattice volume = 593.195 Å³
Starting moments: Σ|m| = 28 μB on 28 of 28 sites
SCF iter   1: F=-58028.412136 eV  dr2=4.06e1  M=0.502 μB ∫|m|=3.303 μB
SCF iter   2: F=-58056.190896 eV  dr2=4.21e0  M=0.000 μB ∫|m|=2.053 μB
SCF iter   9: F=-58057.655079 eV  dr2=1.50e-4  M=0.000 μB ∫|m|=0.190 μB
SCF iter  17: F=-58057.657929 eV  dr2=3.57e-10  M=0.000 μB ∫|m|=0.000 μB
SCF converged after 17 iterations
Magnetization: 0.0000 μB (132.0000 up, 132.0000 down)
Absolute magnetization: 0.0001 μB (∫|ρ↑−ρ↓|, with the PAW one-centre terms)
E sigma→0 (E₀):  -58057.657929 eV

Our DFT code, spin-polarised r²SCAN, polymorph S7, seeded moments: opposed 1 (some lines and columns)
Crystal: 28 atoms, lattice volume = 593.195 Å³
Starting moments: Σ|m| = 28 μB on 28 of 28 sites
SCF iter   1: F=-58027.301065 eV  dr2=4.16e1  M=-0.078 μB ∫|m|=3.668 μB
SCF iter   2: F=-58055.355608 eV  dr2=5.18e0  M=0.000 μB ∫|m|=2.575 μB
SCF iter  10: F=-58057.655808 eV  dr2=8.25e-5  M=0.000 μB ∫|m|=0.166 μB
SCF iter  18: F=-58057.657929 eV  dr2=3.11e-11  M=0.000 μB ∫|m|=0.000 μB
SCF converged after 18 iterations
Magnetization: 0.0000 μB (132.0000 up, 132.0000 down)
Absolute magnetization: 0.0001 μB (∫|ρ↑−ρ↓|, with the PAW one-centre terms)
E sigma→0 (E₀):  -58057.657929 eV

Our DFT code, spin-polarised r²SCAN, polymorph S7, seeded moments: opposed 2 (some lines and columns)
Crystal: 28 atoms, lattice volume = 593.195 Å³
Starting moments: Σ|m| = 28 μB on 28 of 28 sites
SCF iter   1: F=-58026.327242 eV  dr2=4.25e1  M=0.000 μB ∫|m|=3.736 μB
SCF iter   2: F=-58056.003826 eV  dr2=4.30e0  M=0.000 μB ∫|m|=2.483 μB
SCF iter  10: F=-58057.655680 eV  dr2=4.03e-5  M=0.000 μB ∫|m|=0.181 μB
SCF iter  18: F=-58057.657929 eV  dr2=4.92e-11  M=0.000 μB ∫|m|=0.000 μB
SCF converged after 18 iterations
Magnetization: 0.0000 μB (132.0000 up, 132.0000 down)
Absolute magnetization: 0.0001 μB (∫|ρ↑−ρ↓|, with the PAW one-centre terms)
E sigma→0 (E₀):  -58057.657929 eV

Our DFT code, spin-polarised r²SCAN, polymorph S8, seeded moments: parallel (some lines and columns)
Crystal: 28 atoms, lattice volume = 595.986 Å³
Starting moments: Σ|m| = 28 μB on 28 of 28 sites
SCF iter   1: F=-58025.262777 eV  dr2=4.43e1  M=0.503 μB ∫|m|=3.439 μB
SCF iter   2: F=-58056.086488 eV  dr2=4.41e0  M=0.000 μB ∫|m|=2.052 μB
SCF iter   9: F=-58057.613902 eV  dr2=3.25e-4  M=0.000 μB ∫|m|=0.157 μB
SCF iter  17: F=-58057.615917 eV  dr2=7.11e-11  M=0.000 μB ∫|m|=0.000 μB
SCF converged after 17 iterations
Magnetization: 0.0000 μB (132.0000 up, 132.0000 down)
Absolute magnetization: 0.0000 μB (∫|ρ↑−ρ↓|, with the PAW one-centre terms)
E sigma→0 (E₀):  -58057.615917 eV

Our DFT code, spin-polarised r²SCAN, polymorph S8, seeded moments: opposed 1 (some lines and columns)
Crystal: 28 atoms, lattice volume = 595.986 Å³
Starting moments: Σ|m| = 28 μB on 28 of 28 sites
SCF iter   1: F=-58024.259264 eV  dr2=4.51e1  M=-0.500 μB ∫|m|=3.974 μB
SCF iter   2: F=-58055.007879 eV  dr2=5.73e0  M=0.000 μB ∫|m|=2.642 μB
SCF iter  10: F=-58057.614053 eV  dr2=8.75e-5  M=0.000 μB ∫|m|=0.158 μB
SCF iter  18: F=-58057.615917 eV  dr2=4.35e-11  M=0.000 μB ∫|m|=0.000 μB
SCF converged after 18 iterations
Magnetization: 0.0000 μB (132.0000 up, 132.0000 down)
Absolute magnetization: 0.0001 μB (∫|ρ↑−ρ↓|, with the PAW one-centre terms)
E sigma→0 (E₀):  -58057.615917 eV

Our DFT code, spin-polarised r²SCAN, polymorph S8, seeded moments: opposed 2 (some lines and columns)
Crystal: 28 atoms, lattice volume = 595.986 Å³
Starting moments: Σ|m| = 28 μB on 28 of 28 sites
SCF iter   1: F=-58023.899475 eV  dr2=4.55e1  M=0.014 μB ∫|m|=3.750 μB
SCF iter   2: F=-58055.945383 eV  dr2=4.44e0  M=0.000 μB ∫|m|=2.449 μB
SCF iter  10: F=-58057.615728 eV  dr2=6.01e-5  M=0.000 μB ∫|m|=0.049 μB
SCF iter  18: F=-58057.615917 eV  dr2=3.67e-11  M=0.000 μB ∫|m|=0.000 μB
SCF converged after 18 iterations
Magnetization: 0.0000 μB (132.0000 up, 132.0000 down)
Absolute magnetization: 0.0001 μB (∫|ρ↑−ρ↓|, with the PAW one-centre terms)
E sigma→0 (E₀):  -58057.615917 eV

Our DFT code, spin-polarised r²SCAN, polymorph S6 (state S9), seeded moments: parallel (some lines and columns)
Crystal: 28 atoms, lattice volume = 592.062 Å³
Starting moments: Σ|m| = 28 μB on 28 of 28 sites
SCF iter   1: F=-58024.465361 eV  dr2=4.49e1  M=0.647 μB ∫|m|=3.384 μB
SCF iter   2: F=-58054.881683 eV  dr2=6.01e0  M=0.000 μB ∫|m|=2.183 μB
SCF iter   9: F=-58057.501571 eV  dr2=1.42e-4  M=0.000 μB ∫|m|=0.191 μB
SCF iter  17: F=-58057.504459 eV  dr2=6.47e-10  M=0.000 μB ∫|m|=0.000 μB
SCF converged after 17 iterations
Magnetization: 0.0000 μB (132.0000 up, 132.0000 down)
Absolute magnetization: 0.0001 μB (∫|ρ↑−ρ↓|, with the PAW one-centre terms)
E sigma→0 (E₀):  -58057.504459 eV

Our DFT code, spin-polarised r²SCAN, polymorph S6 (state S9), seeded moments: opposed 1 (some lines and columns)
Crystal: 28 atoms, lattice volume = 592.062 Å³
Starting moments: Σ|m| = 28 μB on 28 of 28 sites
SCF iter   1: F=-58023.929834 eV  dr2=4.53e1  M=0.500 μB ∫|m|=3.898 μB
SCF iter   2: F=-58055.245125 eV  dr2=5.27e0  M=0.000 μB ∫|m|=2.613 μB
SCF iter  10: F=-58057.502113 eV  dr2=6.35e-5  M=0.000 μB ∫|m|=0.177 μB
SCF iter  19: F=-58057.504459 eV  dr2=1.16e-11  M=0.000 μB ∫|m|=0.000 μB
SCF converged after 19 iterations
Magnetization: 0.0000 μB (132.0000 up, 132.0000 down)
Absolute magnetization: 0.0001 μB (∫|ρ↑−ρ↓|, with the PAW one-centre terms)
E sigma→0 (E₀):  -58057.504459 eV

Our DFT code, spin-polarised r²SCAN, polymorph S6 (state S9), seeded moments: opposed 2 (some lines and columns)
Crystal: 28 atoms, lattice volume = 592.062 Å³
Starting moments: Σ|m| = 28 μB on 28 of 28 sites
SCF iter   1: F=-58023.704588 eV  dr2=4.55e1  M=0.500 μB ∫|m|=3.790 μB
SCF iter   2: F=-58055.057641 eV  dr2=5.55e0  M=0.000 μB ∫|m|=2.540 μB
SCF iter  10: F=-58057.501964 eV  dr2=5.82e-5  M=0.000 μB ∫|m|=0.187 μB
SCF iter  18: F=-58057.504459 eV  dr2=6.18e-11  M=0.000 μB ∫|m|=0.000 μB
SCF converged after 18 iterations
Magnetization: 0.0000 μB (132.0000 up, 132.0000 down)
Absolute magnetization: 0.0001 μB (∫|ρ↑−ρ↓|, with the PAW one-centre terms)
E sigma→0 (E₀):  -58057.504459 eV
